# Tests for magnetic moments: Co3Mo5F26

The nominal charges in Co3Mo5F26 are Co +2, Mo +4 and F -1.

Our DFT code, spin-polarised r²SCAN+U with U in eV of Co 4.19, Mo 2.81, polymorph F3 (state F3-1), seeded moments: free atoms (some lines and columns)
Crystal: 34 atoms, lattice volume = 452.007 Å³
Starting moments: Σ|m| = 19 μB on 8 of 34 sites
SCF iter   1: F=-60805.967072 eV  dr2=6.36e2  M=1.000 μB ∫|m|=5.302 μB
SCF iter   2: F=-61031.919837 eV  dr2=2.90e2  M=1.087 μB ∫|m|=5.266 μB
SCF iter  22: F=-61285.431014 eV  dr2=1.12e-4  M=19.000 μB ∫|m|=19.296 μB
SCF iter  43: F=-61285.410272 eV  dr2=3.22e-6  M=19.000 μB ∫|m|=19.297 μB
SCF converged after 43 iterations
Magnetization: 19.0000 μB (161.0000 up, 142.0000 down)
Absolute magnetization: 19.3183 μB (∫|ρ↑−ρ↓|, with the PAW one-centre terms)
E sigma→0 (E₀):  -61285.410272 eV

Our DFT code, spin-polarised r²SCAN+U with U in eV of Co 4.19, Mo 2.81, polymorph F3 (state F3-1), seeded moments: nominal charges (some lines and columns)
Crystal: 34 atoms, lattice volume = 452.007 Å³
Starting moments: Σ|m| = 18.05 μB on 8 of 34 sites
SCF iter   1: dr2=6.56e2  M=1.000 μB ∫|m|=4.865 μB
SCF iter   2: dr2=4.56e1  M=14.992 μB ∫|m|=15.691 μB
SCF iter   9: dr2=5.11e-2  M=19.000 μB ∫|m|=19.460 μB
SCF iter  17: F=-61285.608753 eV  dr2=2.71e-7  M=19.000 μB ∫|m|=19.315 μB
SCF converged after 17 iterations
Magnetization: 19.0000 μB (161.0000 up, 142.0000 down)
Absolute magnetization: 19.3307 μB (∫|ρ↑−ρ↓|, with the PAW one-centre terms)
E sigma→0 (E₀):  -61285.608753 eV

Our DFT code, spin-polarised r²SCAN+U with U in eV of Co 4.19, Mo 2.81, polymorph F3 (state F3-1), seeded moments: last state (some lines and columns)
Crystal: 34 atoms, lattice volume = 452.007 Å³
Starting moments: Σ|m| = 17.51 μB on 8 of 34 sites
SCF iter   1: dr2=6.42e2  M=1.000 μB ∫|m|=5.011 μB
SCF iter   2: dr2=1.20e1  M=18.997 μB ∫|m|=19.225 μB
SCF iter   8: dr2=9.06e-3  M=19.000 μB ∫|m|=19.316 μB
SCF iter  15: F=-61285.608749 eV  dr2=9.79e-6  M=19.000 μB ∫|m|=19.315 μB
SCF converged after 15 iterations
Magnetization: 19.0000 μB (161.0000 up, 142.0000 down)
Absolute magnetization: 19.3308 μB (∫|ρ↑−ρ↓|, with the PAW one-centre terms)
E sigma→0 (E₀):  -61285.608749 eV

Our DFT code, spin-polarised r²SCAN+U with U in eV of Co 4.05, Mo 2.83, polymorph S45, seeded moments: free atoms (some lines and columns)
Crystal: 34 atoms, lattice volume = 420.160 Å³
Starting moments: Σ|m| = 19 μB on 8 of 34 sites
SCF iter   1: F=-60803.103607 eV  dr2=6.40e2  M=1.000 μB ∫|m|=5.264 μB
SCF iter   2: F=-60918.042994 eV  dr2=4.65e2  M=1.000 μB ∫|m|=5.267 μB
SCF iter  33: F=-61285.077598 eV  dr2=2.55e-1  M=19.000 μB ∫|m|=19.349 μB
SCF iter  65: F=-61285.434452 eV  dr2=3.78e-6  M=19.000 μB ∫|m|=19.336 μB
SCF converged after 65 iterations
Magnetization: 19.0000 μB (161.0000 up, 142.0000 down)
Absolute magnetization: 19.3511 μB (∫|ρ↑−ρ↓|, with the PAW one-centre terms)
E sigma→0 (E₀):  -61285.434452 eV

Our DFT code, spin-polarised r²SCAN+U with U in eV of Co 4.05, Mo 2.83, polymorph S45, seeded moments: nominal charges (some lines and columns)
Crystal: 34 atoms, lattice volume = 420.160 Å³
Starting moments: Σ|m| = 18.05 μB on 8 of 34 sites
SCF iter   1: dr2=6.56e2  M=1.000 μB ∫|m|=5.021 μB
SCF iter   2: dr2=3.11e1  M=19.901 μB ∫|m|=20.195 μB
SCF iter   9: dr2=1.24e-4  M=19.000 μB ∫|m|=19.297 μB
SCF iter  16: F=-61285.437914 eV  dr2=1.87e-7  M=19.000 μB ∫|m|=19.336 μB
SCF converged after 16 iterations
Magnetization: 19.0000 μB (161.0000 up, 142.0000 down)
Absolute magnetization: 19.3508 μB (∫|ρ↑−ρ↓|, with the PAW one-centre terms)
E sigma→0 (E₀):  -61285.437914 eV

Our DFT code, spin-polarised r²SCAN+U with U in eV of Co 4.05, Mo 2.83, polymorph S45, seeded moments: last state (some lines and columns)
Crystal: 34 atoms, lattice volume = 420.160 Å³
Starting moments: Σ|m| = 17.53 μB on 8 of 34 sites
SCF iter   1: dr2=6.46e2  M=1.000 μB ∫|m|=5.007 μB
SCF iter   2: dr2=1.69e1  M=17.952 μB ∫|m|=18.220 μB
SCF iter   9: dr2=1.19e-1  M=19.000 μB ∫|m|=19.339 μB
SCF iter  16: F=-61285.437880 eV  dr2=2.50e-5  M=19.000 μB ∫|m|=19.336 μB
SCF converged after 16 iterations
Magnetization: 19.0000 μB (161.0000 up, 142.0000 down)
Absolute magnetization: 19.3509 μB (∫|ρ↑−ρ↓|, with the PAW one-centre terms)
E sigma→0 (E₀):  -61285.437880 eV

Our DFT code, spin-polarised r²SCAN+U with U in eV of Co 4.13, Mo 2.83, polymorph S52, seeded moments: free atoms (some lines and columns)
Crystal: 34 atoms, lattice volume = 433.284 Å³
Starting moments: Σ|m| = 19 μB on 8 of 34 sites
SCF iter   1: F=-60806.652089 eV  dr2=6.35e2  M=1.000 μB ∫|m|=5.299 μB
SCF iter   2: F=-61184.725980 eV  dr2=1.08e2  M=8.085 μB ∫|m|=10.062 μB
SCF iter  29: F=-61285.177818 eV  dr2=3.12e-4  M=19.000 μB ∫|m|=19.314 μB
SCF iter  57: F=-61285.139368 eV  dr2=3.76e-6  M=19.000 μB ∫|m|=19.315 μB
SCF converged after 57 iterations
Magnetization: 19.0000 μB (161.0000 up, 142.0000 down)
Absolute magnetization: 19.3382 μB (∫|ρ↑−ρ↓|, with the PAW one-centre terms)
E sigma→0 (E₀):  -61285.139368 eV

Our DFT code, spin-polarised r²SCAN+U with U in eV of Co 4.13, Mo 2.83, polymorph S52, seeded moments: nominal charges (some lines and columns)
Crystal: 34 atoms, lattice volume = 433.284 Å³
Starting moments: Σ|m| = 18.05 μB on 8 of 34 sites
SCF iter   1: dr2=6.48e2  M=1.000 μB ∫|m|=5.127 μB
SCF iter   2: dr2=1.21e1  M=19.000 μB ∫|m|=19.198 μB
SCF iter  21: F=-61284.753357 eV  dr2=1.79e-3  M=19.000 μB ∫|m|=19.299 μB
SCF iter  40: F=-61284.725710 eV  dr2=5.00e-6  M=19.000 μB ∫|m|=19.299 μB
SCF converged after 40 iterations
Magnetization: 19.0000 μB (161.0000 up, 142.0000 down)
Absolute magnetization: 19.3264 μB (∫|ρ↑−ρ↓|, with the PAW one-centre terms)
E sigma→0 (E₀):  -61284.725710 eV

Our DFT code, spin-polarised r²SCAN+U with U in eV of Co 4.13, Mo 2.83, polymorph S52, seeded moments: last state (some lines and columns)
Crystal: 34 atoms, lattice volume = 433.284 Å³
Starting moments: Σ|m| = 17.53 μB on 8 of 34 sites
SCF iter   1: dr2=6.41e2  M=1.000 μB ∫|m|=5.070 μB
SCF iter   2: dr2=1.16e1  M=19.000 μB ∫|m|=19.250 μB
SCF iter   8: dr2=9.14e-3  M=19.000 μB ∫|m|=19.339 μB
SCF iter  15: F=-61285.366072 eV  dr2=1.11e-5  M=19.000 μB ∫|m|=19.339 μB
SCF converged after 15 iterations
Magnetization: 19.0000 μB (161.0000 up, 142.0000 down)
Absolute magnetization: 19.3563 μB (∫|ρ↑−ρ↓|, with the PAW one-centre terms)
E sigma→0 (E₀):  -61285.366072 eV

Our DFT code, spin-polarised r²SCAN+U with U in eV of Co 4.1, Mo 2.84, polymorph S73, seeded moments: free atoms (some lines and columns)
Crystal: 34 atoms, lattice volume = 423.031 Å³
Starting moments: Σ|m| = 19 μB on 8 of 34 sites
SCF iter   1: F=-60799.502555 eV  dr2=6.43e2  M=1.000 μB ∫|m|=5.251 μB
SCF iter   2: F=-61021.890974 eV  dr2=3.03e2  M=1.000 μB ∫|m|=5.149 μB
SCF iter  12: F=-61269.633190 eV  dr2=1.65e1  M=17.164 μB ∫|m|=17.505 μB
SCF iter  23: F=-61285.333706 eV  dr2=9.09e-7  M=19.000 μB ∫|m|=19.339 μB
SCF converged after 23 iterations
Magnetization: 19.0000 μB (161.0000 up, 142.0000 down)
Absolute magnetization: 19.3556 μB (∫|ρ↑−ρ↓|, with the PAW one-centre terms)
E sigma→0 (E₀):  -61285.333706 eV

Our DFT code, spin-polarised r²SCAN+U with U in eV of Co 4.1, Mo 2.84, polymorph S73, seeded moments: nominal charges (some lines and columns)
Crystal: 34 atoms, lattice volume = 423.031 Å³
Starting moments: Σ|m| = 18.05 μB on 8 of 34 sites
SCF iter   1: dr2=6.56e2  M=1.000 μB ∫|m|=4.949 μB
SCF iter   2: dr2=4.69e2  M=1.000 μB ∫|m|=5.337 μB
SCF iter  41: F=-61284.643268 eV  dr2=1.62e-3  M=19.000 μB ∫|m|=19.309 μB
SCF iter  80: F=-61284.610045 eV  dr2=1.08e-5  M=19.000 μB ∫|m|=19.307 μB
SCF converged after 80 iterations
Magnetization: 19.0000 μB (161.0000 up, 142.0000 down)
Absolute magnetization: 19.3328 μB (∫|ρ↑−ρ↓|, with the PAW one-centre terms)
E sigma→0 (E₀):  -61284.610045 eV

Our DFT code, spin-polarised r²SCAN+U with U in eV of Co 4.1, Mo 2.84, polymorph S73, seeded moments: last state (some lines and columns)
Crystal: 34 atoms, lattice volume = 423.031 Å³
Starting moments: Σ|m| = 17.52 μB on 8 of 34 sites
SCF iter   1: dr2=6.47e2  M=1.000 μB ∫|m|=4.957 μB
SCF iter   2: dr2=1.52e1  M=18.266 μB ∫|m|=18.541 μB
SCF iter  12: F=-61284.870548 eV  dr2=4.37e-3  M=19.000 μB ∫|m|=19.316 μB
SCF iter  22: F=-61284.871805 eV  dr2=7.23e-6  M=19.000 μB ∫|m|=19.315 μB
SCF converged after 22 iterations
Magnetization: 19.0000 μB (161.0000 up, 142.0000 down)
Absolute magnetization: 19.3371 μB (∫|ρ↑−ρ↓|, with the PAW one-centre terms)
E sigma→0 (E₀):  -61284.871805 eV

Our DFT code, spin-polarised r²SCAN+U with U in eV of Co 4.23, Mo 2.84, polymorph F2 (state F2-1), seeded moments: free atoms (some lines and columns)
Crystal: 34 atoms, lattice volume = 428.645 Å³
Starting moments: Σ|m| = 19 μB on 8 of 34 sites
SCF iter   1: F=-60802.325418 eV  dr2=6.39e2  M=1.000 μB ∫|m|=5.306 μB
SCF iter   2: F=-61122.501224 eV  dr2=1.81e2  M=5.069 μB ∫|m|=7.924 μB
SCF iter  40: F=-61285.224749 eV  dr2=1.54e-3  M=19.000 μB ∫|m|=19.357 μB
SCF iter  78: F=-61285.258304 eV  dr2=3.44e-6  M=19.000 μB ∫|m|=19.356 μB
SCF converged after 78 iterations
Magnetization: 19.0000 μB (161.0000 up, 142.0000 down)
Absolute magnetization: 19.3751 μB (∫|ρ↑−ρ↓|, with the PAW one-centre terms)
E sigma→0 (E₀):  -61285.258304 eV

Our DFT code, spin-polarised r²SCAN+U with U in eV of Co 4.23, Mo 2.84, polymorph F2 (state F2-1), seeded moments: nominal charges (some lines and columns)
Crystal: 34 atoms, lattice volume = 428.645 Å³
Starting moments: Σ|m| = 18.05 μB on 8 of 34 sites
SCF iter   1: dr2=6.52e2  M=1.000 μB ∫|m|=5.159 μB
SCF iter   2: dr2=1.23e1  M=19.000 μB ∫|m|=19.178 μB
SCF iter  17: F=-61284.914385 eV  dr2=6.94e-4  M=19.000 μB ∫|m|=19.311 μB
SCF iter  32: F=-61284.855099 eV  dr2=4.54e-6  M=19.000 μB ∫|m|=19.311 μB
SCF converged after 32 iterations
Magnetization: 19.0000 μB (161.0000 up, 142.0000 down)
Absolute magnetization: 19.3389 μB (∫|ρ↑−ρ↓|, with the PAW one-centre terms)
E sigma→0 (E₀):  -61284.855099 eV

Our DFT code, spin-polarised r²SCAN+U with U in eV of Co 4.23, Mo 2.84, polymorph F2 (state F2-1), seeded moments: last state (some lines and columns)
Crystal: 34 atoms, lattice volume = 428.645 Å³
Starting moments: Σ|m| = 17.55 μB on 8 of 34 sites
SCF iter   1: dr2=6.44e2  M=1.000 μB ∫|m|=5.109 μB
SCF iter   2: dr2=1.16e1  M=19.000 μB ∫|m|=19.250 μB
SCF iter   8: dr2=9.47e-3  M=19.000 μB ∫|m|=19.358 μB
SCF iter  15: F=-61285.297537 eV  dr2=9.62e-6  M=19.000 μB ∫|m|=19.357 μB
SCF converged after 15 iterations
Magnetization: 19.0000 μB (161.0000 up, 142.0000 down)
Absolute magnetization: 19.3772 μB (∫|ρ↑−ρ↓|, with the PAW one-centre terms)
E sigma→0 (E₀):  -61285.297537 eV

Our DFT code, spin-polarised r²SCAN+U with U in eV of Co 4.17, Mo 2.84, polymorph S323, seeded moments: free atoms (some lines and columns)
Crystal: 34 atoms, lattice volume = 442.947 Å³
Starting moments: Σ|m| = 19 μB on 8 of 34 sites
SCF iter   1: F=-60811.253530 eV  dr2=6.31e2  M=1.000 μB ∫|m|=5.478 μB
SCF iter   2: F=-61031.494067 eV  dr2=2.92e2  M=1.001 μB ∫|m|=5.337 μB
SCF iter  44: F=-61285.014874 eV  dr2=9.11e-4  M=19.000 μB ∫|m|=19.313 μB
SCF iter  86: F=-61285.102857 eV  dr2=3.83e-6  M=19.000 μB ∫|m|=19.316 μB
SCF converged after 86 iterations
Magnetization: 19.0000 μB (161.0000 up, 142.0000 down)
Absolute magnetization: 19.3317 μB (∫|ρ↑−ρ↓|, with the PAW one-centre terms)
E sigma→0 (E₀):  -61285.102857 eV

Our DFT code, spin-polarised r²SCAN+U with U in eV of Co 4.17, Mo 2.84, polymorph S323, seeded moments: nominal charges (some lines and columns)
Crystal: 34 atoms, lattice volume = 442.947 Å³
Starting moments: Σ|m| = 18.05 μB on 8 of 34 sites
SCF iter   1: dr2=6.45e2  M=1.000 μB ∫|m|=5.254 μB
SCF iter   2: dr2=2.30e1  M=17.000 μB ∫|m|=17.430 μB
SCF iter  16: F=-61284.551841 eV  dr2=2.83e-3  M=19.000 μB ∫|m|=19.281 μB
SCF iter  31: F=-61284.554420 eV  dr2=4.28e-6  M=19.000 μB ∫|m|=19.279 μB
SCF converged after 31 iterations
Magnetization: 19.0000 μB (161.0000 up, 142.0000 down)
Absolute magnetization: 19.3035 μB (∫|ρ↑−ρ↓|, with the PAW one-centre terms)
E sigma→0 (E₀):  -61284.554420 eV

Our DFT code, spin-polarised r²SCAN+U with U in eV of Co 4.17, Mo 2.84, polymorph S323, seeded moments: last state (some lines and columns)
Crystal: 34 atoms, lattice volume = 442.947 Å³
Starting moments: Σ|m| = 15.68 μB on 7 of 34 sites
SCF iter   1: dr2=6.37e2  M=1.000 μB ∫|m|=4.540 μB
SCF iter   2: dr2=2.47e1  M=14.750 μB ∫|m|=16.071 μB
SCF iter   9: dr2=7.95e-2  M=17.000 μB ∫|m|=18.508 μB
SCF iter  16: F=-61284.574857 eV  dr2=1.82e-5  M=17.000 μB ∫|m|=18.504 μB
SCF converged after 16 iterations
Magnetization: 17.0000 μB (160.0000 up, 143.0000 down)
Absolute magnetization: 18.6148 μB (∫|ρ↑−ρ↓|, with the PAW one-centre terms)
E sigma→0 (E₀):  -61284.574857 eV

Our DFT code, spin-polarised r²SCAN+U with U in eV of Co 4.23, Mo 2.84, polymorph S38, seeded moments: free atoms (some lines and columns)
Crystal: 34 atoms, lattice volume = 434.460 Å³
Starting moments: Σ|m| = 19 μB on 8 of 34 sites
SCF iter   1: F=-60802.622531 eV  dr2=6.38e2  M=1.000 μB ∫|m|=5.319 μB
SCF iter   2: F=-61196.205372 eV  dr2=9.57e1  M=8.969 μB ∫|m|=10.807 μB
SCF iter  33: F=-61285.152474 eV  dr2=4.22e-4  M=19.000 μB ∫|m|=19.332 μB
SCF iter  64: F=-61285.086487 eV  dr2=2.58e-6  M=19.000 μB ∫|m|=19.328 μB
SCF converged after 64 iterations
Magnetization: 19.0000 μB (161.0000 up, 142.0000 down)
Absolute magnetization: 19.3525 μB (∫|ρ↑−ρ↓|, with the PAW one-centre terms)
E sigma→0 (E₀):  -61285.086487 eV

Our DFT code, spin-polarised r²SCAN+U with U in eV of Co 4.23, Mo 2.84, polymorph S38, seeded moments: nominal charges (some lines and columns)
Crystal: 34 atoms, lattice volume = 434.460 Å³
Starting moments: Σ|m| = 18.05 μB on 8 of 34 sites
SCF iter   1: dr2=6.52e2  M=1.000 μB ∫|m|=5.187 μB
SCF iter   2: dr2=1.23e1  M=19.000 μB ∫|m|=19.198 μB
SCF iter  20: F=-61284.797938 eV  dr2=7.84e-4  M=19.000 μB ∫|m|=19.314 μB
SCF iter  38: F=-61284.784234 eV  dr2=9.16e-6  M=19.000 μB ∫|m|=19.313 μB
SCF converged after 38 iterations
Magnetization: 19.0000 μB (161.0000 up, 142.0000 down)
Absolute magnetization: 19.3404 μB (∫|ρ↑−ρ↓|, with the PAW one-centre terms)
E sigma→0 (E₀):  -61284.784234 eV

Our DFT code, spin-polarised r²SCAN+U with U in eV of Co 4.23, Mo 2.84, polymorph S38, seeded moments: last state (some lines and columns)
Crystal: 34 atoms, lattice volume = 434.460 Å³
Starting moments: Σ|m| = 17.58 μB on 8 of 34 sites
SCF iter   1: dr2=6.44e2  M=1.000 μB ∫|m|=5.128 μB
SCF iter   2: dr2=1.17e1  M=19.000 μB ∫|m|=19.256 μB
SCF iter   8: dr2=9.93e-3  M=19.000 μB ∫|m|=19.359 μB
SCF iter  15: F=-61285.264734 eV  dr2=1.23e-5  M=19.000 μB ∫|m|=19.357 μB
SCF converged after 15 iterations
Magnetization: 19.0000 μB (161.0000 up, 142.0000 down)
Absolute magnetization: 19.3765 μB (∫|ρ↑−ρ↓|, with the PAW one-centre terms)
E sigma→0 (E₀):  -61285.264734 eV
